# More states and competing phases in DFT: Na3LiGa2Cu3Ag3I12

DFT here is VASP in r²SCAN+rVV10.

S575, as DFT relaxed it:
P1; a 4.361, b 6.380, c 52.015, α 87.1, β 90.0, γ 89.9
Na 0.443 0.605 0.027
Na 0.435 0.140 0.437
Na 0.935 0.621 0.483
Na 0.437 0.109 0.527
Na 0.434 0.636 0.937
Na 0.931 0.120 0.983
Li 0.934 0.628 0.399
Li 0.932 0.121 0.899
Ga 0.429 0.237 0.345
Ga 0.948 0.916 0.322
Ga 0.424 0.735 0.845
Ga 0.943 0.414 0.822
Cu 0.941 0.813 0.108
Cu 0.916 0.768 0.188
Cu 0.577 0.782 0.148
Cu 0.935 0.316 0.608
Cu 0.900 0.268 0.689
Cu 0.564 0.285 0.648
Ag 0.314 0.762 0.232
Ag 0.932 0.097 0.067
Ag 0.424 0.417 0.268
Ag 0.322 0.258 0.732
Ag 0.933 0.601 0.567
Ag 0.423 0.915 0.768
I 0.862 0.458 0.225
I 0.430 0.101 0.028
I 0.427 0.016 0.187
I 0.453 0.059 0.110
I 0.049 0.538 0.148
I 0.945 0.571 0.069
I 0.936 0.122 0.482
I 0.434 0.970 0.277
I 0.436 0.640 0.439
I 0.434 0.673 0.362
I 0.936 0.167 0.392
I 0.937 0.476 0.305
I 0.862 0.957 0.725
I 0.432 0.605 0.527
I 0.414 0.518 0.687
I 0.448 0.563 0.610
I 0.037 0.041 0.648
I 0.939 0.074 0.569
I 0.937 0.620 0.982
I 0.430 0.468 0.777
I 0.433 0.137 0.939
I 0.432 0.171 0.862
I 0.933 0.664 0.893
I 0.935 0.975 0.805
Na has 6 I at 3.10–3.22 Å; Li has 6 I at 2.89–3.47 Å; Ga has 5 I at 2.96–3.40 Å; Cu has 4 I at 2.58–2.78 Å; Ag has 4 to 6 I at 2.78–3.36 Å.

The relaxation of S575 on the coarser k-mesh, printed by the script:
step   energy/eV  volume/Å³  force/(eV/Å)  pressure/GPa  cycles
   1    -860.988   1431.088        0.1616         0.262      27
   2  -860.97279    1459.89        0.1592        -0.035      24
   3  -861.11647   1432.051        0.0703         0.138      20
   4  -861.12184   1441.865        0.1408        -0.024      15
   5  -861.09114   1441.293        0.2652        -0.112      15
   6  -861.12234   1437.722        0.0773         0.009      16
   7  -861.13457   1435.365        0.0521         0.031      15
   8  -861.13595   1435.967        0.0762         0.057      14
   9  -861.14253   1441.181         0.122         0.016      15
  10  -861.13997   1444.897        0.2366         0.087      14
  11  -861.14036   1442.841        0.1599        -0.013      15
  12  -861.15362   1442.561        0.0755        -0.012      17
  13   -861.1525   1444.667        0.1731        -0.024      16
  14  -861.16246   1443.928        0.0603         0.011      17
  15  -861.16242   1443.928        0.0614         0.011      27
  16  -861.13338   1472.988        0.0613        -0.343      15
  17  -861.17036   1445.433        0.0211        -0.004       6

VASP's OSZICAR for S575, on the final 5×4×1 k-mesh:
       N       E                     dE             d eps       ncg     rms          rms(c)
DAV:   1    -0.861683132702E+03   -0.86168E+03   -0.13402E+01  9280   0.160E+01    0.725E+00
DAV:   2    -0.861472882505E+03    0.21025E+00   -0.18584E+00  8912   0.134E+01    0.543E+00
DAV:   3    -0.861496356072E+03   -0.23474E-01   -0.67581E-01  9808   0.532E+00    0.376E+00
DAV:   4    -0.861511602638E+03   -0.15247E-01   -0.21950E-01 10544   0.237E+00    0.285E+00
DAV:   5    -0.861513082477E+03   -0.14798E-02   -0.64649E-02  9688   0.207E+00    0.250E+00
DAV:   6    -0.861516594195E+03   -0.35117E-02   -0.61939E-02 11328   0.897E-01    0.236E+00
DAV:   7    -0.861518236608E+03   -0.16424E-02   -0.62381E-02 10728   0.822E-01    0.126E+00
DAV:   8    -0.861519409232E+03   -0.11726E-02   -0.30104E-02  9320   0.152E+00    0.408E-01
DAV:   9    -0.861519493499E+03   -0.84267E-04   -0.92715E-03  9400   0.837E-01    0.910E-01
DAV:  10    -0.861518423350E+03    0.10701E-02   -0.53154E-03 10192   0.215E-01    0.115E+00
DAV:  11    -0.861520445407E+03   -0.20221E-02   -0.31205E-03 10048   0.179E-01    0.199E+00
DAV:  12    -0.861520500309E+03   -0.54902E-04   -0.99270E-04  9416   0.696E-02    0.208E+00
DAV:  13    -0.861520605995E+03   -0.10569E-03   -0.27988E-04  8064   0.351E-02    0.232E+00
DAV:  14    -0.861520585457E+03    0.20537E-04   -0.97498E-05  6632   0.350E-02    0.229E+00
DAV:  15    -0.861519639687E+03    0.94577E-03   -0.65718E-05  6464   0.616E-02    0.111E+00
DAV:  16    -0.861519712557E+03   -0.72870E-04   -0.59914E-05  6568   0.590E-02    0.120E+00
DAV:  17    -0.861519462992E+03    0.24957E-03   -0.19485E-05  4856   0.322E-02    0.899E-01
DAV:  18    -0.861519347409E+03    0.11558E-03   -0.21524E-05  4880   0.219E-02    0.729E-01
DAV:  19    -0.861519099058E+03    0.24835E-03   -0.80510E-05  6072   0.244E-02    0.303E-01
DAV:  20    -0.861518956867E+03    0.14219E-03   -0.37971E-05  5288   0.199E-02    0.993E-02
DAV:  21    -0.861518885144E+03    0.71723E-04   -0.26933E-05  4928   0.141E-02    0.190E-01
DAV:  22    -0.861518830314E+03    0.54830E-04   -0.18822E-05  4560   0.126E-02    0.315E-01
DAV:  23    -0.861518842533E+03   -0.12219E-04   -0.59950E-06  4040   0.108E-02
   1 F= -.86151884E+03 E0= -.86151884E+03  d E =-.180819E-65

S348, as DFT relaxed it:
Pm; a 6.282, b 4.319, c 26.179, α 90.0, β 92.5, γ 90.0
Na 1b 0.740 0.500 0.040
Na 1b 0.703 0.500 0.865
Na 1a 0.219 0.000 0.960
Li 1a 0.203 0.000 0.789
Ga 1b 0.700 0.500 0.684
Ga 1a 0.355 0.000 0.629
Cu 1a 0.565 0.000 0.209
Cu 1b 0.092 0.500 0.292
Cu 1b 0.062 0.500 0.134
Ag 1a 0.335 0.000 0.452
Ag 1b 0.842 0.500 0.526
Ag 1b 0.812 0.500 0.369
I 1a 0.850 0.000 0.447
I 1b 0.250 0.500 0.047
I 1b 0.347 0.500 0.372
I 1b 0.332 0.500 0.211
I 1a 0.849 0.000 0.285
I 1a 0.815 0.000 0.132
I 1a 0.719 0.000 0.954
I 1b 0.364 0.500 0.534
I 1b 0.203 0.500 0.869
I 1b 0.160 0.500 0.715
I 1a 0.677 0.000 0.777
I 1a 0.891 0.000 0.602
Na has 6 I at 3.09–3.25 Å; Li has 6 I at 2.91–3.30 Å; Ga has 6 I at 2.96–3.52 Å; Cu has 4 I at 2.58–2.66 Å; Ag has 6 I at 2.93–3.36 Å.

The relaxation of S348 on the coarser k-mesh, printed by the script:
step   energy/eV  volume/Å³  force/(eV/Å)  pressure/GPa  cycles
   1  -430.40166    711.162        0.1754         0.252      26
   2  -430.38297    697.029        0.1819         0.781      17
   3  -430.46349    709.802        0.1067         0.167      15
   4  -430.48824    708.251        0.0326         0.115      14
   5  -430.49149    712.062        0.0259        -0.068      15
   6  -430.69162    712.062        0.0955        -0.159      20
   7  -430.67243    697.912        0.0992         0.405      15
   8  -430.71671    709.606        0.0203         0.018      16

VASP's OSZICAR for S348, on the final 5×4×1 k-mesh:
       N       E                     dE             d eps       ncg     rms          rms(c)
DAV:   1    -0.430889367016E+03   -0.43089E+03   -0.73458E+00  3840   0.181E+01    0.567E+00
DAV:   2    -0.430710495251E+03    0.17887E+00   -0.21509E+00  3784   0.181E+01    0.451E+00
DAV:   3    -0.430704769830E+03    0.57254E-02   -0.50057E-01  4264   0.609E+00    0.306E+00
DAV:   4    -0.430713788712E+03   -0.90189E-02   -0.13135E-01  4536   0.201E+00    0.263E+00
DAV:   5    -0.430714727032E+03   -0.93832E-03   -0.25957E-02  4392   0.174E+00    0.215E+00
DAV:   6    -0.430716931155E+03   -0.22041E-02   -0.33633E-02  4760   0.138E+00    0.197E+00
DAV:   7    -0.430716289005E+03    0.64215E-03   -0.19404E-02  4584   0.795E-01    0.156E+00
DAV:   8    -0.430717313223E+03   -0.10242E-02   -0.10927E-02  4256   0.100E+00    0.161E+00
DAV:   9    -0.430717715345E+03   -0.40212E-03   -0.28122E-03  4616   0.208E-01    0.227E+00
DAV:  10    -0.430717917071E+03   -0.20173E-03   -0.57271E-04  4192   0.151E-01    0.239E+00
DAV:  11    -0.430717627025E+03    0.29005E-03   -0.12753E-03  4592   0.190E-01    0.163E+00
DAV:  12    -0.430717285783E+03    0.34124E-03   -0.41003E-04  4224   0.106E-01    0.103E+00
DAV:  13    -0.430717292341E+03   -0.65582E-05   -0.10259E-04  3656   0.696E-02    0.115E+00
DAV:  14    -0.430717349530E+03   -0.57189E-04   -0.31798E-05  2888   0.222E-02    0.126E+00
DAV:  15    -0.430717214079E+03    0.13545E-03   -0.39528E-05  3040   0.757E-02    0.107E+00
DAV:  16    -0.430716812798E+03    0.40128E-03   -0.20901E-04  4032   0.153E-01    0.326E-01
DAV:  17    -0.430716777120E+03    0.35678E-04   -0.85513E-05  3200   0.451E-02    0.211E-01
DAV:  18    -0.430716827047E+03   -0.49927E-04   -0.55805E-06  1960   0.194E-02    0.297E-01
DAV:  19    -0.430716739415E+03    0.87632E-04   -0.19087E-05  2536   0.382E-02    0.743E-02
DAV:  20    -0.430716733191E+03    0.62241E-05   -0.18726E-05  2360   0.188E-02
   1 F= -.43071673E+03 E0= -.43071673E+03  d E =-.125390E-15

S1385, as DFT relaxed it:
P1; a 4.348, b 6.337, c 25.883, α 92.0, β 91.6, γ 90.0
Na 0.746 0.819 0.466
Na 0.263 0.337 0.553
Na 0.818 0.665 0.968
Li 0.318 0.213 0.066
Ga 0.288 0.328 0.743
Ga 0.791 0.671 0.784
Cu 0.843 0.450 0.219
Cu 0.707 0.494 0.371
Cu 0.206 0.457 0.304
Ag 0.841 0.711 0.136
Ag 0.310 0.189 0.900
Ag 0.770 0.803 0.631
I 0.747 0.312 0.462
I 0.332 0.673 0.058
I 0.225 0.757 0.376
I 0.328 0.696 0.223
I 0.724 0.209 0.298
I 0.829 0.183 0.139
I 0.820 0.164 0.980
I 0.261 0.837 0.551
I 0.305 0.648 0.881
I 0.280 0.876 0.708
I 0.800 0.123 0.821
I 0.776 0.346 0.644
Na has 6 I at 3.10–3.23 Å; Li has 6 I at 2.90–3.42 Å; Ga has 5 I at 2.97–3.38 Å; Cu has 4 I at 2.57–2.80 Å; Ag has 6 I at 2.93–3.45 Å.

The relaxation of S1385 on the coarser k-mesh, printed by the script:
step   energy/eV  volume/Å³  force/(eV/Å)  pressure/GPa  cycles
   1  -430.30785    710.961        0.1255         0.274      18
   2  -430.29649    725.265        0.1207        -0.096      14
   3  -430.37795    709.884        0.0694         0.185      26
   4   -430.3931    712.678        0.0912         0.041      15
   5  -430.39344    712.741        0.0585        -0.032      16
   6  -430.40191    712.474        0.0278         0.023      15

VASP's OSZICAR for S1385, on the final 5×4×1 k-mesh:
       N       E                     dE             d eps       ncg     rms          rms(c)
DAV:   1    -0.430746588309E+03   -0.43075E+03   -0.72658E+00  4872   0.185E+01    0.564E+00
DAV:   2    -0.430564777852E+03    0.18181E+00   -0.18495E+00  4392   0.187E+01    0.442E+00
DAV:   3    -0.430564736159E+03    0.41693E-04   -0.47397E-01  4912   0.620E+00    0.312E+00
DAV:   4    -0.430574939777E+03   -0.10204E-01   -0.14211E-01  5688   0.219E+00    0.273E+00
DAV:   5    -0.430574911536E+03    0.28241E-04   -0.26225E-02  5112   0.202E+00    0.231E+00
DAV:   6    -0.430577694969E+03   -0.27834E-02   -0.46364E-02  5952   0.142E+00    0.214E+00
DAV:   7    -0.430577247877E+03    0.44709E-03   -0.14541E-02  5512   0.951E-01    0.552E-01
DAV:   8    -0.430576989040E+03    0.25884E-03   -0.99309E-03  4648   0.143E+00    0.901E-01
DAV:   9    -0.430577082541E+03   -0.93501E-04   -0.57999E-03  5376   0.342E-01    0.894E-01
DAV:  10    -0.430576629916E+03    0.45263E-03   -0.12554E-03  5168   0.343E-01    0.506E-01
DAV:  11    -0.430576704306E+03   -0.74389E-04   -0.47766E-04  5280   0.136E-01    0.260E-01
DAV:  12    -0.430576530257E+03    0.17405E-03   -0.88362E-05  4984   0.953E-02    0.146E-01
DAV:  13    -0.430576667742E+03   -0.13748E-03   -0.48658E-05  4104   0.428E-02    0.224E-01
DAV:  14    -0.430576623509E+03    0.44233E-04   -0.10142E-05  2904   0.244E-02    0.134E-01
DAV:  15    -0.430576611797E+03    0.11712E-04   -0.35206E-06  2368   0.236E-02    0.982E-02
DAV:  16    -0.430576574991E+03    0.36806E-04   -0.71824E-06  2440   0.274E-02    0.136E-02
DAV:  17    -0.430576581951E+03   -0.69601E-05   -0.11787E-05  2488   0.164E-02
   1 F= -.43057658E+03 E0= -.43057658E+03  d E =-.122368E-20

S122, as DFT relaxed it:
P1; a 4.389, b 6.262, c 26.227, α 86.8, β 90.0, γ 90.0
Na 0.477 0.297 0.293
Na 0.476 0.340 0.114
Na 0.974 0.813 0.213
Li 0.977 0.799 0.384
Ga 0.479 0.298 0.917
Ga 0.976 0.627 0.907
Cu 0.979 0.436 0.784
Cu 0.978 0.474 0.618
Cu 0.478 0.979 0.537
Ag 0.481 0.938 0.706
Ag 0.477 0.278 0.459
Ag 0.976 0.826 0.047
I 0.978 0.213 0.544
I 0.477 0.874 0.967
I 0.478 0.702 0.616
I 0.479 0.654 0.794
I 0.980 0.228 0.701
I 0.979 0.119 0.853
I 0.977 0.355 0.028
I 0.478 0.750 0.458
I 0.475 0.838 0.124
I 0.475 0.794 0.300
I 0.976 0.316 0.205
I 0.977 0.272 0.381
Na has 6 I at 3.13–3.24 Å; Li has 6 I at 2.93–3.31 Å; Ga has 3 or 7 I at 2.90–3.69 Å; Cu has 4 I at 2.60–2.65 Å; Ag has 4 or 6 I at 2.82–3.33 Å.

The relaxation of S122 on the coarser k-mesh, printed by the script:
step   energy/eV  volume/Å³  force/(eV/Å)  pressure/GPa  cycles
   1  -430.57836     718.33        0.1944         0.202      18
   2  -430.55766    704.057        0.1984         0.716      21
   3   -430.6266    718.891        0.0995         0.016      14
   4  -430.64162    716.085        0.0813         0.116      15
   5  -430.64791    718.063        0.0334         0.087      17
   6  -430.65034    721.196        0.0329         0.117      14
   7  -430.63003    732.513        0.0475        -0.464      16
   8  -430.64985    723.997        0.0155        -0.176      15
   9  -430.65122     722.73        0.0146        -0.129      17
  10  -430.65272    719.692        0.0273        -0.027      16

VASP's OSZICAR for S122, on the final 5×4×1 k-mesh:
       N       E                     dE             d eps       ncg     rms          rms(c)
DAV:   1    -0.430820075314E+03   -0.43082E+03   -0.69083E-04  4876   0.680E-02    0.188E-01
DAV:   2    -0.430820072273E+03    0.30404E-05   -0.40375E-05  3926   0.279E-02    0.181E-01
DAV:   3    -0.430819970020E+03    0.10225E-03   -0.10716E-05  2936   0.294E-02    0.125E-02
DAV:   4    -0.430819963076E+03    0.69444E-05   -0.31314E-06  2492   0.132E-02    0.525E-03
DAV:   5    -0.430819961569E+03    0.15065E-05   -0.14722E-06  2408   0.883E-03
   1 F= -.43081996E+03 E0= -.43081996E+03  d E =-.841489E-23

S167, as DFT relaxed it:
P1; a 4.447, b 7.715, c 23.150, α 88.7, β 84.5, γ 73.3
Na 0.459 0.184 0.686
Na 0.146 0.732 0.766
Na 0.835 0.270 0.851
Li 0.078 0.094 0.538
Ga 0.540 0.754 0.961
Ga 0.777 0.651 0.581
Cu 0.976 0.552 0.286
Cu 0.738 0.111 0.204
Cu 0.439 0.471 0.442
Ag 0.495 0.663 0.135
Ag 0.206 0.019 0.361
Ag 0.267 0.217 0.037
I 0.068 0.588 0.062
I 0.797 0.903 0.295
I 0.298 0.045 0.148
I 0.255 0.816 0.464
I 0.179 0.547 0.884
I 0.805 0.470 0.708
I 0.863 0.088 0.973
I 0.005 0.392 0.388
I 0.552 0.451 0.235
I 0.466 0.312 0.545
I 0.490 0.004 0.806
I 0.121 0.906 0.640
Na has 6 I at 3.04–3.61 Å; Li has 4 I at 2.66–2.75 Å; Ga has 6 or 7 I at 3.21–3.71 Å; Cu has 4 I at 2.59–2.64 Å; Ag has 4 I at 2.80–2.87 Å.

The relaxation of S167 on the coarser k-mesh, printed by the script:
step   energy/eV  volume/Å³  force/(eV/Å)  pressure/GPa  cycles
   1  -430.41391    758.534        0.1749         0.013      43
   2  -430.39291    743.456        0.1779         0.509      14
   3  -430.43649    757.202        0.0137         0.032      15

VASP's OSZICAR for S167, on the final 6×3×1 k-mesh:
       N       E                     dE             d eps       ncg     rms          rms(c)
DAV:   1    -0.430760396556E+03   -0.43076E+03   -0.75302E+00  4032   0.174E+01    0.585E+00
DAV:   2    -0.430549845193E+03    0.21055E+00   -0.26401E+00  4064   0.190E+01    0.458E+00
DAV:   3    -0.430550955975E+03   -0.11108E-02   -0.62161E-01  4896   0.603E+00    0.299E+00
DAV:   4    -0.430555540132E+03   -0.45842E-02   -0.10784E-01  4968   0.220E+00    0.251E+00
DAV:   5    -0.430557897265E+03   -0.23571E-02   -0.26198E-02  5216   0.124E+00    0.215E+00
DAV:   6    -0.430562030899E+03   -0.41336E-02   -0.56859E-02  4968   0.172E+00    0.174E+00
DAV:   7    -0.430561001049E+03    0.10298E-02   -0.23647E-02  4984   0.113E+00    0.808E-01
DAV:   8    -0.430560182847E+03    0.81820E-03   -0.10874E-02  4792   0.765E-01    0.353E-01
DAV:   9    -0.430561263008E+03   -0.10802E-02   -0.32499E-03  4808   0.317E-01    0.129E+00
DAV:  10    -0.430561174515E+03    0.88493E-04   -0.13775E-03  4560   0.119E-01    0.261E+00
DAV:  11    -0.430561328269E+03   -0.15375E-03   -0.18900E-03  4928   0.167E-01    0.155E+00
DAV:  12    -0.430560919265E+03    0.40900E-03   -0.28858E-04  4360   0.880E-02    0.664E-01
DAV:  13    -0.430561023222E+03   -0.10396E-03   -0.72500E-05  3696   0.339E-02    0.940E-01
DAV:  14    -0.430560882636E+03    0.14059E-03   -0.15645E-05  2824   0.253E-02    0.679E-01
DAV:  15    -0.430560755500E+03    0.12714E-03   -0.11241E-05  2488   0.237E-02    0.391E-01
DAV:  16    -0.430560559308E+03    0.19619E-03   -0.94276E-05  3296   0.291E-02    0.191E-01
DAV:  17    -0.430560625252E+03   -0.65944E-04   -0.16184E-05  2512   0.230E-02    0.130E-02
DAV:  18    -0.430560622497E+03    0.27549E-05   -0.33797E-06  1712   0.117E-02
   1 F= -.43056062E+03 E0= -.43056062E+03  d E =-.154390E-28

S480, as DFT relaxed it:
P1; a 4.343, b 7.744, c 21.762, α 87.1, β 84.6, γ 89.7
Na 0.202 0.188 0.599
Na 0.701 0.690 0.597
Na 0.284 0.870 0.428
Li 0.775 0.384 0.429
Ga 0.542 0.313 0.941
Ga 0.046 0.819 0.928
Cu 0.332 0.286 0.231
Cu 0.961 0.415 0.152
Cu 0.348 0.546 0.299
Ag 0.976 0.142 0.073
Ag 0.624 0.001 0.766
Ag 0.124 0.500 0.763
I 0.089 0.157 0.843
I 0.860 0.102 0.203
I 0.497 0.953 0.026
I 0.308 0.237 0.354
I 0.661 0.347 0.685
I 0.743 0.037 0.511
I 0.586 0.651 0.841
I 0.434 0.599 0.181
I 0.003 0.487 0.028
I 0.828 0.701 0.342
I 0.160 0.848 0.686
I 0.243 0.526 0.510
Na has 6 I at 3.13–3.19 Å; Li has 6 I at 2.95–3.14 Å; Ga has 6 I at 3.13–3.31 Å; Cu has 4 I at 2.58–2.73 Å; Ag has 4 or 6 I at 2.80–3.13 Å.

The relaxation of S480 on the coarser k-mesh, printed by the script:
step   energy/eV  volume/Å³  force/(eV/Å)  pressure/GPa  cycles
   1  -430.51674    724.874        0.1673          0.09       5
   2  -430.49946    739.466        0.1674         -0.27      14
   3  -430.56164    724.624        0.0564         0.049      13
   4  -430.56598    726.595        0.0206         0.086      13
   5  -430.56674    729.863        0.0361        -0.061      16
   6  -430.57045    729.025        0.0419        -0.048      16
   7  -430.56834    726.996          0.08         0.051      16
   8  -430.57131    725.718         0.057         0.095      14
   9  -430.57526    727.339        0.0255         0.265      13
  10  -430.55451    738.437        0.1552        -0.273      14
  11  -430.57431     731.26        0.0239        -0.093      17
  12  -430.57538    730.223        0.0137         0.015      14
  13   -430.6784    730.223        0.0807        -0.071      22
  14  -430.66519    715.713        0.0878          0.35      27
  15  -430.69324    727.649        0.0166         0.055      13

VASP's OSZICAR for S480, on the final 5×3×1 k-mesh:
       N       E                     dE             d eps       ncg     rms          rms(c)
DAV:   1    -0.430788794384E+03   -0.43079E+03   -0.65616E+00  3400   0.174E+01    0.476E+00
DAV:   2    -0.430686825331E+03    0.10197E+00   -0.13158E+00  3440   0.134E+01    0.435E+00
DAV:   3    -0.430689804270E+03   -0.29789E-02   -0.33101E-01  4016   0.457E+00    0.326E+00
DAV:   4    -0.430691108759E+03   -0.13045E-02   -0.78958E-02  4104   0.182E+00    0.281E+00
DAV:   5    -0.430692647268E+03   -0.15385E-02   -0.24390E-02  4088   0.138E+00    0.223E+00
DAV:   6    -0.430693508318E+03   -0.86105E-03   -0.45630E-02  3992   0.164E+00    0.192E+00
DAV:   7    -0.430692407240E+03    0.11011E-02   -0.18571E-02  3992   0.102E+00    0.144E+00
DAV:   8    -0.430693703020E+03   -0.12958E-02   -0.10589E-02  3928   0.777E-01    0.165E+00
DAV:   9    -0.430694066835E+03   -0.36382E-03   -0.27775E-03  3808   0.161E-01    0.207E+00
DAV:  10    -0.430694302329E+03   -0.23549E-03   -0.53616E-04  3712   0.189E-01    0.245E+00
DAV:  11    -0.430694356109E+03   -0.53780E-04   -0.41902E-04  3696   0.710E-02    0.231E+00
DAV:  12    -0.430694076493E+03    0.27962E-03   -0.26842E-04  3824   0.112E-01    0.170E+00
DAV:  13    -0.430693965383E+03    0.11111E-03   -0.93843E-05  3200   0.501E-02    0.149E+00
DAV:  14    -0.430693610231E+03    0.35515E-03   -0.46303E-05  2784   0.685E-02    0.883E-01
DAV:  15    -0.430693432260E+03    0.17797E-03   -0.26264E-04  3280   0.181E-01    0.617E-01
DAV:  16    -0.430693243237E+03    0.18902E-03   -0.25039E-04  3632   0.529E-02    0.271E-02
DAV:  17    -0.430693248633E+03   -0.53966E-05   -0.22439E-05  2072   0.426E-02
   1 F= -.43069325E+03 E0= -.43069325E+03  d E =-.991869E-17

S634, as DFT relaxed it:
P1; a 8.732, b 8.874, c 21.664, α 89.6, β 84.3, γ 60.6
Na 0.296 0.226 0.256
Na 0.798 0.725 0.258
Na 0.913 0.911 0.426
Na 0.798 0.224 0.256
Na 0.294 0.725 0.258
Na 0.413 0.907 0.426
Li 0.901 0.414 0.427
Li 0.421 0.412 0.430
Ga 0.067 0.358 0.917
Ga 0.058 0.852 0.926
Ga 0.570 0.348 0.913
Ga 0.564 0.858 0.921
Cu 0.926 0.189 0.778
Cu 0.044 0.582 0.555
Cu 0.855 0.437 0.703
Cu 0.155 0.321 0.627
Cu 0.308 0.446 0.702
Cu 0.549 0.580 0.549
Ag 0.181 0.038 0.089
Ag 0.183 0.537 0.088
Ag 0.439 0.167 0.777
Ag 0.362 0.938 0.695
Ag 0.680 0.040 0.090
Ag 0.680 0.536 0.090
I 0.377 0.189 0.010
I 0.005 0.123 0.658
I 0.243 0.007 0.829
I 0.208 0.272 0.502
I 0.991 0.383 0.167
I 0.104 0.072 0.341
I 0.868 0.693 0.011
I 0.984 0.644 0.674
I 0.767 0.503 0.826
I 0.727 0.741 0.512
I 0.991 0.880 0.167
I 0.106 0.562 0.344
I 0.873 0.193 0.010
I 0.503 0.143 0.646
I 0.776 0.007 0.822
I 0.719 0.269 0.499
I 0.489 0.383 0.167
I 0.601 0.073 0.341
I 0.375 0.694 0.009
I 0.521 0.585 0.669
I 0.257 0.518 0.825
I 0.227 0.738 0.513
I 0.490 0.881 0.168
I 0.606 0.563 0.342
Na has 6 I at 3.11–3.22 Å; Li has 6 I at 2.85–3.18 Å; Ga has 6 I at 3.12–3.38 Å; Cu has 4 I at 2.58–2.76 Å; Ag has 4 or 6 I at 2.77–3.11 Å.

The relaxation of S634 on the coarser k-mesh, printed by the script:
step   energy/eV  volume/Å³  force/(eV/Å)  pressure/GPa  cycles
   1  -861.10625   1449.374        0.1545         0.053      28
   2  -861.07545    1478.55        0.1584        -0.363      15
   3  -861.15993    1453.56         0.151        -0.023      14
   4   -861.1634   1450.689        0.0661        -0.013      17
   5   -861.1695   1450.768        0.0459         0.302      15
   6  -861.14981   1465.275        0.1224         -0.14      14
   7  -861.17152    1458.29        0.0311        -0.046      14
   8  -861.17127   1459.729        0.1087          0.29      14
   9  -861.17116   1460.548        0.0308         0.074      17
  10  -861.15399   1469.122        0.0726        -0.231      15
  11  -861.17147    1458.29        0.0224        -0.088       7
  12  -861.14118   1429.313        0.0326         0.397      14
  13  -861.17428   1453.212        0.0084          0.03      14

VASP's OSZICAR for S634, on the final 3×3×1 k-mesh:
       N       E                     dE             d eps       ncg     rms          rms(c)
DAV:   1    -0.861667061195E+03   -0.86167E+03   -0.15379E+01  4428   0.217E+01    0.773E+00
DAV:   2    -0.861249363788E+03    0.41770E+00   -0.41168E+00  3748   0.193E+01    0.637E+00
DAV:   3    -0.861275588211E+03   -0.26224E-01   -0.12958E+00  4516   0.668E+00    0.460E+00
DAV:   4    -0.861285726268E+03   -0.10138E-01   -0.32043E-01  4868   0.242E+00    0.340E+00
DAV:   5    -0.861285865069E+03   -0.13880E-03   -0.11123E-01  4748   0.238E+00    0.250E+00
DAV:   6    -0.861282937566E+03    0.29275E-02   -0.57445E-02  4108   0.241E+00    0.131E+00
DAV:   7    -0.861287336595E+03   -0.43990E-02   -0.82039E-02  5092   0.104E+00    0.211E+00
DAV:   8    -0.861288015608E+03   -0.67901E-03   -0.19193E-02  4052   0.483E-01    0.360E+00
DAV:   9    -0.861289046861E+03   -0.10313E-02   -0.23381E-02  4436   0.908E-01    0.253E+00
DAV:  10    -0.861290591038E+03   -0.15442E-02   -0.14005E-02  4596   0.210E-01    0.291E+00
DAV:  11    -0.861290854248E+03   -0.26321E-03   -0.31621E-03  4204   0.141E-01    0.336E+00
DAV:  12    -0.861290650151E+03    0.20410E-03   -0.74972E-04  3940   0.146E-01    0.371E+00
DAV:  13    -0.861290748641E+03   -0.98491E-04   -0.33774E-04  3692   0.436E-02    0.376E+00
DAV:  14    -0.861290953686E+03   -0.20504E-03   -0.32839E-04  3844   0.569E-02    0.377E+00
DAV:  15    -0.861290981952E+03   -0.28265E-04   -0.10138E-04  3188   0.361E-02    0.381E+00
DAV:  16    -0.861291517238E+03   -0.53529E-03   -0.97390E-04  4396   0.109E-01    0.368E+00
DAV:  17    -0.861291168185E+03    0.34905E-03   -0.26590E-04  3532   0.568E-02    0.400E+00
DAV:  18    -0.861291880213E+03   -0.71203E-03   -0.13403E-03  4492   0.145E-01    0.328E+00
DAV:  19    -0.861291849703E+03    0.30510E-04   -0.53096E-04  4372   0.616E-02    0.285E+00
DAV:  20    -0.861291600921E+03    0.24878E-03   -0.25142E-04  3868   0.341E-02    0.243E+00
DAV:  21    -0.861291585503E+03    0.15418E-04   -0.71503E-05  2908   0.300E-02    0.243E+00
DAV:  22    -0.861291538924E+03    0.46579E-04   -0.19373E-05  2340   0.142E-02    0.238E+00
DAV:  23    -0.861291108387E+03    0.43054E-03   -0.13665E-05  2180   0.288E-02    0.178E+00
DAV:  24    -0.861290413792E+03    0.69460E-03   -0.19669E-04  3916   0.757E-02    0.844E-01
DAV:  25    -0.861290178990E+03    0.23480E-03   -0.13199E-04  2964   0.381E-02    0.414E-01
DAV:  26    -0.861290148886E+03    0.30103E-04   -0.31003E-05  2036   0.274E-02    0.358E-01
DAV:  27    -0.861290201344E+03   -0.52457E-04   -0.12552E-05  1612   0.266E-02    0.437E-01
DAV:  28    -0.861289992837E+03    0.20851E-03   -0.11403E-04  3356   0.324E-02    0.103E-01
DAV:  29    -0.861290048082E+03   -0.55245E-04   -0.29254E-05  1964   0.350E-02    0.126E-01
DAV:  30    -0.861290013524E+03    0.34558E-04   -0.24104E-05  1780   0.158E-02    0.603E-02
DAV:  31    -0.861289967710E+03    0.45814E-04   -0.88263E-06  1556   0.189E-02    0.671E-02
DAV:  32    -0.861289945656E+03    0.22054E-04   -0.48958E-06  1556   0.151E-02    0.727E-02
DAV:  33    -0.861289994791E+03   -0.49135E-04   -0.49470E-06  1556   0.113E-02    0.398E-02
DAV:  34    -0.861289984042E+03    0.10749E-04   -0.41881E-06  1532   0.971E-03
   1 F= -.86128998E+03 E0= -.86128998E+03  d E =-.208573E-11

S265, as DFT relaxed it:
P1; a 4.325, b 6.322, c 26.614, α 89.6, β 90.0, γ 90.0
Na 0.473 0.249 0.938
Na 0.474 0.240 0.112
Na 0.973 0.745 0.024
Li 0.973 0.777 0.860
Ga 0.472 0.241 0.291
Ga 0.972 0.738 0.203
Cu 0.971 0.471 0.775
Cu 0.970 0.485 0.624
Cu 0.471 0.981 0.700
Ag 0.471 0.973 0.538
Ag 0.472 0.272 0.456
Ag 0.972 0.770 0.374
I 0.971 0.272 0.540
I 0.473 0.746 0.935
I 0.471 0.717 0.625
I 0.471 0.713 0.776
I 0.971 0.215 0.698
I 0.973 0.233 0.854
I 0.973 0.244 0.025
I 0.472 0.737 0.450
I 0.473 0.740 0.110
I 0.472 0.738 0.294
I 0.973 0.237 0.199
I 0.972 0.246 0.380
Na has 6 I at 3.10–3.21 Å; Li has 6 I at 2.88–3.45 Å; Ga has 6 I at 3.14–3.28 Å; Cu has 4 I at 2.59–2.65 Å; Ag has 4 or 6 I at 2.79–3.39 Å.

The relaxation of S265 on the coarser k-mesh, printed by the script:
step   energy/eV  volume/Å³  force/(eV/Å)  pressure/GPa  cycles
   1  -430.24685    729.843        0.2529         0.241      22
   2  -430.23931    744.536        0.2453        -0.252      14
   3  -430.30275    733.137        0.0312         0.025      14
   4  -430.65238    733.137        0.1187        -0.169      22
   5  -430.64483    718.569         0.119         0.407      14
   6  -430.69092    727.685         0.025         0.029      14

VASP's OSZICAR for S265, on the final 5×4×1 k-mesh:
       N       E                     dE             d eps       ncg     rms          rms(c)
DAV:   1    -0.430835217032E+03   -0.43084E+03   -0.70236E+00  4520   0.165E+01    0.539E+00
DAV:   2    -0.430685315730E+03    0.14990E+00   -0.19962E+00  4568   0.162E+01    0.443E+00
DAV:   3    -0.430682840229E+03    0.24755E-02   -0.43302E-01  5256   0.520E+00    0.304E+00
DAV:   4    -0.430687607686E+03   -0.47675E-02   -0.10448E-01  5440   0.206E+00    0.273E+00
DAV:   5    -0.430688750618E+03   -0.11429E-02   -0.21851E-02  5408   0.106E+00    0.236E+00
DAV:   6    -0.430690904333E+03   -0.21537E-02   -0.29971E-02  5488   0.111E+00    0.220E+00
DAV:   7    -0.430690707543E+03    0.19679E-03   -0.17737E-02  5448   0.977E-01    0.769E-01
DAV:   8    -0.430691348087E+03   -0.64054E-03   -0.88775E-03  5360   0.882E-01    0.132E+00
DAV:   9    -0.430691567979E+03   -0.21989E-03   -0.29708E-03  5088   0.147E-01    0.150E+00
DAV:  10    -0.430692041125E+03   -0.47315E-03   -0.70680E-04  4816   0.212E-01    0.230E+00
DAV:  11    -0.430691550508E+03    0.49062E-03   -0.12051E-03  4320   0.485E-01    0.141E+00
DAV:  12    -0.430691401105E+03    0.14940E-03   -0.78245E-04  4704   0.863E-02    0.109E+00
DAV:  13    -0.430691274636E+03    0.12647E-03   -0.10074E-04  3808   0.889E-02    0.869E-01
DAV:  14    -0.430691218082E+03    0.56554E-04   -0.34588E-05  3096   0.565E-02    0.779E-01
DAV:  15    -0.430690975253E+03    0.24283E-03   -0.19534E-04  4336   0.741E-02    0.111E-01
DAV:  16    -0.430690904717E+03    0.70536E-04   -0.46813E-05  3208   0.462E-02    0.295E-01
DAV:  17    -0.430690939903E+03   -0.35186E-04   -0.13053E-05  2472   0.153E-02    0.169E-01
DAV:  18    -0.430690924843E+03    0.15059E-04   -0.41315E-06  1856   0.260E-02    0.193E-01
DAV:  19    -0.430690917459E+03    0.73837E-05   -0.59952E-06  2096   0.220E-02    0.184E-01
DAV:  20    -0.430690936257E+03   -0.18797E-04   -0.18676E-05  2352   0.201E-02    0.122E-01
DAV:  21    -0.430690939697E+03   -0.34403E-05   -0.29363E-06  1784   0.122E-02
   1 F= -.43069094E+03 E0= -.43069094E+03  d E =-.477850E-23

S108, as DFT relaxed it:
P1; a 4.363, b 6.314, c 26.252, α 93.5, β 90.0, γ 90.0
Na 0.477 0.733 0.054
Na 0.476 0.688 0.876
Na 0.977 0.215 0.968
Li 0.977 0.188 0.801
Ga 0.477 0.680 0.694
Ga 0.976 0.342 0.647
Cu 0.977 0.532 0.217
Cu 0.978 0.564 0.373
Cu 0.478 0.045 0.299
Ag 0.478 0.110 0.465
Ag 0.977 0.236 0.136
Ag 0.476 0.796 0.540
I 0.978 0.807 0.457
I 0.477 0.237 0.057
I 0.478 0.332 0.375
I 0.477 0.296 0.222
I 0.978 0.811 0.297
I 0.977 0.766 0.139
I 0.976 0.713 0.966
I 0.476 0.353 0.558
I 0.476 0.189 0.881
I 0.477 0.133 0.729
I 0.976 0.654 0.788
I 0.976 0.885 0.614
Na has 6 I at 3.12–3.21 Å; Li has 6 I at 2.89–3.37 Å; Ga has 5 I at 2.95–3.38 Å; Cu has 4 I at 2.59–2.66 Å; Ag has 4 to 6 I at 2.79–3.34 Å.

The relaxation of S108 on the coarser k-mesh, printed by the script:
step   energy/eV  volume/Å³  force/(eV/Å)  pressure/GPa  cycles
   1  -430.54107     719.81        0.2597         0.204      22
   2  -430.51819    705.508        0.2651         0.744      16
   3  -430.59745    719.875        0.0969         0.051      15
   4  -430.60328    720.107        0.0402         0.057      15
   5  -430.60465    721.415        0.0198        -0.085      18
   6   -430.6048    720.219        0.0204         0.205      14
   7  -430.60504    721.805        0.0171         -0.02      17

VASP's OSZICAR for S108, on the final 5×4×1 k-mesh:
       N       E                     dE             d eps       ncg     rms          rms(c)
DAV:   1    -0.430968919942E+03   -0.43097E+03   -0.73506E+00  4424   0.185E+01    0.532E+00
DAV:   2    -0.430798879652E+03    0.17004E+00   -0.21686E+00  4552   0.172E+01    0.440E+00
DAV:   3    -0.430791395778E+03    0.74839E-02   -0.52727E-01  5160   0.604E+00    0.321E+00
DAV:   4    -0.430797717895E+03   -0.63221E-02   -0.10579E-01  5536   0.145E+00    0.290E+00
DAV:   5    -0.430801225148E+03   -0.35073E-02   -0.23017E-02  5616   0.139E+00    0.248E+00
DAV:   6    -0.430803687805E+03   -0.24627E-02   -0.58063E-02  5464   0.192E+00    0.191E+00
DAV:   7    -0.430800133919E+03    0.35539E-02   -0.21148E-02  5200   0.182E+00    0.202E+00
DAV:   8    -0.430801916156E+03   -0.17822E-02   -0.13053E-02  5248   0.489E-01    0.176E+00
DAV:   9    -0.430802389951E+03   -0.47379E-03   -0.23608E-03  5784   0.226E-01    0.219E+00
DAV:  10    -0.430802513160E+03   -0.12321E-03   -0.60639E-04  4904   0.902E-02    0.234E+00
DAV:  11    -0.430802341064E+03    0.17210E-03   -0.34514E-04  5112   0.987E-02    0.210E+00
DAV:  12    -0.430801718478E+03    0.62259E-03   -0.51813E-04  5192   0.207E-01    0.107E+00
DAV:  13    -0.430801730819E+03   -0.12341E-04   -0.23184E-04  5056   0.987E-02    0.113E+00
DAV:  14    -0.430801740697E+03   -0.98778E-05   -0.30430E-05  3680   0.226E-02    0.117E+00
DAV:  15    -0.430801686072E+03    0.54625E-04   -0.88209E-06  2776   0.382E-02    0.110E+00
DAV:  16    -0.430801381189E+03    0.30488E-03   -0.17385E-04  4696   0.143E-01    0.565E-01
DAV:  17    -0.430801260376E+03    0.12081E-03   -0.11352E-04  4464   0.444E-02    0.253E-01
DAV:  18    -0.430801258362E+03    0.20143E-05   -0.76320E-06  2696   0.186E-02
   1 F= -.43080126E+03 E0= -.43080126E+03  d E =-.436666E-80

S113, as DFT relaxed it:
P1; a 4.370, b 6.302, c 26.274, α 93.6, β 90.0, γ 90.0
Na 0.459 0.269 0.947
Na 0.459 0.313 0.125
Na 0.959 0.790 0.033
Li 0.960 0.824 0.200
Ga 0.460 0.311 0.308
Ga 0.960 0.647 0.354
Cu 0.960 0.462 0.784
Cu 0.960 0.428 0.629
Cu 0.461 0.949 0.703
Ag 0.458 0.880 0.536
Ag 0.958 0.757 0.865
Ag 0.459 0.194 0.461
I 0.959 0.185 0.545
I 0.459 0.765 0.944
I 0.460 0.660 0.626
I 0.460 0.698 0.779
I 0.960 0.181 0.704
I 0.959 0.229 0.862
I 0.959 0.290 0.035
I 0.460 0.637 0.443
I 0.460 0.811 0.120
I 0.460 0.858 0.273
I 0.960 0.338 0.213
I 0.960 0.105 0.387
Na has 6 I at 3.12–3.21 Å; Li has 6 I at 2.90–3.23 Å; Ga has 5 I at 2.95–3.38 Å; Cu has 4 I at 2.59–2.66 Å; Ag has 4 to 6 I at 2.79–3.32 Å.

The relaxation of S113 on the coarser k-mesh, printed by the script:
step   energy/eV  volume/Å³  force/(eV/Å)  pressure/GPa  cycles
   1  -430.54068    719.568        0.2588         0.209      22
   2  -430.51688     705.27        0.2637         0.744      14
   3   -430.5984    719.198        0.0706         0.057      15
   4  -430.60244     719.97        0.0289         0.063      15
   5  -430.60414    721.491        0.0259         0.392      14
   6  -430.53144    733.875        0.1357        -0.547      15
   7  -430.60215    723.502        0.0371        -0.129      16
   8  -430.60401    722.536        0.0283         0.085      19
   9  -430.60437     722.07        0.0187        -0.029      15

VASP's OSZICAR for S113, on the final 5×4×1 k-mesh:
       N       E                     dE             d eps       ncg     rms          rms(c)
DAV:   1     0.235488232440E+04    0.23549E+04   -0.11281E+05  3380   0.174E+03
DAV:   2    -0.104345256439E+03   -0.24592E+04   -0.23160E+04  3748   0.563E+02
DAV:   3    -0.461958727749E+03   -0.35761E+03   -0.33914E+03  5128   0.251E+02
DAV:   4    -0.490772492311E+03   -0.28814E+02   -0.27760E+02  4968   0.695E+01
DAV:   5    -0.492310689714E+03   -0.15382E+01   -0.15214E+01  5536   0.185E+01
DAV:   6    -0.492388014289E+03   -0.77325E-01   -0.76947E-01  5840   0.344E+00    0.232E+01
DAV:   7    -0.434461056590E+03    0.57927E+02   -0.24860E+01  4488   0.328E+01    0.180E+01
DAV:   8    -0.433082441088E+03    0.13786E+01   -0.20222E+00  5464   0.971E+00    0.150E+01
DAV:   9    -0.430586386997E+03    0.24961E+01   -0.89925E+00  5128   0.329E+01    0.102E+01
DAV:  10    -0.430939118592E+03   -0.35273E+00   -0.41910E+00  5312   0.109E+01    0.955E+00
DAV:  11    -0.430964505481E+03   -0.25387E-01   -0.31054E-01  4720   0.193E+00    0.103E+01
DAV:  12    -0.430925723058E+03    0.38782E-01   -0.18086E-02  5272   0.189E+00    0.107E+01
DAV:  13    -0.430854346944E+03    0.71376E-01   -0.14302E-01  3832   0.235E+00    0.668E+00
DAV:  14    -0.430850462463E+03    0.38845E-02   -0.13948E+00  4776   0.119E+01    0.599E+00
DAV:  15    -0.430873208169E+03   -0.22746E-01   -0.21855E-01  4930   0.235E+00    0.653E+00
DAV:  16    -0.430865162745E+03    0.80454E-02   -0.17207E-02  5640   0.542E-01    0.652E+00
DAV:  17    -0.430868857480E+03   -0.36947E-02   -0.35025E-03  5410   0.780E-01    0.656E+00
DAV:  18    -0.430856926114E+03    0.11931E-01   -0.13841E-02  5496   0.104E+00    0.650E+00
DAV:  19    -0.430823210836E+03    0.33715E-01   -0.15431E-01  5176   0.421E+00    0.749E+00
DAV:  20    -0.430846149468E+03   -0.22939E-01   -0.93750E-02  4672   0.113E+00    0.910E+00
DAV:  21    -0.430844612196E+03    0.15373E-02   -0.45006E-03  5368   0.276E-01    0.912E+00
DAV:  22    -0.430849199034E+03   -0.45868E-02   -0.12474E-03  5440   0.158E-01    0.965E+00
DAV:  23    -0.430848619241E+03    0.57979E-03   -0.22386E-04  4128   0.506E-02    0.963E+00
DAV:  24    -0.430847831651E+03    0.78759E-03   -0.69984E-05  4704   0.874E-02    0.958E+00
DAV:  25    -0.430849495787E+03   -0.16641E-02   -0.65915E-05  4480   0.689E-02    0.973E+00
DAV:  26    -0.430808829444E+03    0.40666E-01   -0.13896E-01  5152   0.342E+00    0.546E+00
DAV:  27    -0.430834419761E+03   -0.25590E-01   -0.17210E-01  5168   0.221E+00    0.664E+00
DAV:  28    -0.430843070826E+03   -0.86511E-02   -0.25578E-02  5544   0.662E-01    0.675E+00
DAV:  29    -0.430841300413E+03    0.17704E-02   -0.17208E-03  4800   0.179E-01    0.672E+00
DAV:  30    -0.430841346672E+03   -0.46260E-04   -0.19435E-04  5096   0.527E-02    0.668E+00
DAV:  31    -0.430840297574E+03    0.10491E-02   -0.68694E-05  4424   0.665E-02    0.659E+00
DAV:  32    -0.430803493713E+03    0.36804E-01   -0.97969E-02  5232   0.297E+00    0.292E+00
DAV:  33    -0.430800242975E+03    0.32507E-02   -0.44933E-02  5304   0.104E+00    0.168E+00
DAV:  34    -0.430798982169E+03    0.12608E-02   -0.63204E-03  5192   0.569E-01    0.100E+00
DAV:  35    -0.430798501916E+03    0.48025E-03   -0.31123E-03  4832   0.460E-01    0.104E+00
DAV:  36    -0.430799364651E+03   -0.86274E-03   -0.23129E-02  5192   0.179E+00    0.173E+00
DAV:  37    -0.430799216624E+03    0.14803E-03   -0.85553E-03  4672   0.482E-01    0.206E+00
DAV:  38    -0.430796620356E+03    0.25963E-02   -0.80057E-03  4848   0.970E-01    0.832E-01
DAV:  39    -0.430797075767E+03   -0.45541E-03   -0.61419E-03  5136   0.325E-01    0.549E-01
DAV:  40    -0.430796955399E+03    0.12037E-03   -0.23223E-04  4848   0.640E-02    0.569E-01
DAV:  41    -0.430797436493E+03   -0.48109E-03   -0.98047E-04  4960   0.295E-01    0.868E-01
DAV:  42    -0.430798584556E+03   -0.11481E-02   -0.19730E-03  4968   0.266E-01    0.140E+00
DAV:  43    -0.430798180330E+03    0.40423E-03   -0.32419E-04  4512   0.104E-01    0.134E+00
DAV:  44    -0.430798771615E+03   -0.59128E-03   -0.12106E-04  4544   0.710E-02    0.163E+00
DAV:  45    -0.430797614661E+03    0.11570E-02   -0.99569E-04  4760   0.411E-01    0.135E+00
DAV:  46    -0.430797282999E+03    0.33166E-03   -0.93758E-04  4752   0.127E-01    0.115E+00
DAV:  47    -0.430797357142E+03   -0.74143E-04   -0.50185E-05  3920   0.620E-02    0.115E+00
DAV:  48    -0.430796868958E+03    0.48818E-03   -0.38357E-04  4512   0.170E-01    0.808E-01
DAV:  49    -0.430796770272E+03    0.98686E-04   -0.23741E-04  4640   0.616E-02    0.666E-01
DAV:  50    -0.430796671392E+03    0.98880E-04   -0.60544E-05  4488   0.651E-02    0.515E-01
DAV:  51    -0.430796545468E+03    0.12592E-03   -0.94283E-05  4384   0.426E-02    0.283E-01
DAV:  52    -0.430796466739E+03    0.78730E-04   -0.28920E-04  4960   0.136E-01    0.161E-01
DAV:  53    -0.430796459593E+03    0.71451E-05   -0.71381E-05  3992   0.355E-02
   1 F= -.43079646E+03 E0= -.43079646E+03  d E =-.186473E-13
